# Searches of neighbouring compositions: Lu2Cr3I12F3

DFT here is VASP in r²SCAN+rVV10. “The potential” is a learned interatomic potential.

LuCrI6, as DFT relaxed it:
P-1; a 7.110, b 7.950, c 23.977, α 86.8, β 81.6, γ 64.0
Lu 2i 0.002 0.583 0.914
Lu 2i 0.502 0.674 0.825
Cr 2i 0.503 0.838 0.659
Cr 2i 0.001 0.919 0.580
I 2i 0.962 0.436 0.807
I 2i 0.471 0.538 0.716
I 2i 0.934 0.634 0.635
I 2i 0.569 0.119 0.601
I 2i 0.024 0.214 0.520
I 2i 0.542 0.822 0.932
I 2i 0.432 0.708 0.564
I 2i 0.956 0.272 0.979
I 2i 0.462 0.353 0.887
I 2i 0.041 0.901 0.851
I 2i 0.538 0.982 0.757
I 2i 0.071 0.051 0.675
Lu has 6 I at 2.95–2.98 Å; Cr has 6 I at 2.73–2.77 Å.

The relaxation of LuCrI6 on the coarser k-mesh, printed by the script:
step   energy/eV  volume/Å³  force/(eV/Å)  pressure/GPa  cycles
   1  -833.88834    1179.82        0.1154          0.69      26
   2  -833.91566   1203.559        0.1182         0.421      16
   3  -833.93923    1208.58        0.0133        -0.043      15
   4   -833.9395   1205.047        0.0052         0.005      16

VASP's OSZICAR for LuCrI6, on the final 4×3×1 k-mesh:
       N       E                     dE             d eps       ncg     rms          rms(c)
DAV:   1     0.646501161761E+04    0.64650E+04   -0.97762E+04  9184   0.340E+03
DAV:   2     0.201544650572E+04   -0.44496E+04   -0.38808E+04  7011   0.151E+03
DAV:   3    -0.204783175161E+03   -0.22202E+04   -0.21067E+04  9011   0.688E+02
DAV:   4    -0.791623218055E+03   -0.58684E+03   -0.54882E+03  9710   0.339E+02
DAV:   5    -0.889454260600E+03   -0.97831E+02   -0.94678E+02 10544   0.168E+02
DAV:   6    -0.901326498333E+03   -0.11872E+02   -0.11469E+02 10920   0.480E+01    0.460E+01
DAV:   7    -0.829162172539E+03    0.72164E+02   -0.13371E+02 10120   0.822E+01    0.272E+01
DAV:   8    -0.832692603299E+03   -0.35304E+01   -0.20756E+01 10856   0.286E+01    0.202E+01
DAV:   9    -0.833741615837E+03   -0.10490E+01   -0.41784E+00 10776   0.130E+01    0.124E+01
DAV:  10    -0.833681127815E+03    0.60488E-01   -0.20235E+00 10256   0.848E+00    0.474E+00
DAV:  11    -0.834002194604E+03   -0.32107E+00   -0.75312E-01 10488   0.549E+00    0.204E+00
DAV:  12    -0.834018014264E+03   -0.15820E-01   -0.14622E-01 10904   0.263E+00    0.167E+00
DAV:  13    -0.834018355919E+03   -0.34166E-03   -0.34081E-02 10392   0.112E+00    0.115E+00
DAV:  14    -0.834017711163E+03    0.64476E-03   -0.14417E-02 10512   0.626E-01    0.705E-01
DAV:  15    -0.834016768693E+03    0.94247E-03   -0.52438E-03 10536   0.653E-01    0.154E-01
DAV:  16    -0.834016833654E+03   -0.64962E-04   -0.32631E-03 10480   0.266E-01    0.177E-01
DAV:  17    -0.834016815742E+03    0.17912E-04   -0.57886E-04 10096   0.105E-01    0.169E-01
DAV:  18    -0.834016708091E+03    0.10765E-03   -0.52381E-05  6432   0.600E-02    0.151E-01
DAV:  19    -0.834016027316E+03    0.68078E-03   -0.62677E-04  9320   0.311E-01    0.101E-01
DAV:  20    -0.834016159562E+03   -0.13225E-03   -0.26681E-04  8880   0.711E-02    0.583E-02
DAV:  21    -0.834016166899E+03   -0.73371E-05   -0.92434E-06  4584   0.388E-02
   1 F= -.83401617E+03 E0= -.83401617E+03  d E =-.925348E-39  mag=    12.0001

LuCrI5, as DFT relaxed it:
P-1; a 7.417, b 7.956, c 10.691, α 109.7, β 91.7, γ 115.7
Lu 2i 0.101 0.707 0.703
Cr 2i 0.302 0.102 0.105
I 2i 0.528 0.896 0.661
I 2i 0.678 0.528 0.751
I 2i 0.153 0.117 0.864
I 2i 0.262 0.715 0.963
I 2i 0.047 0.291 0.558
Lu has 6 I at 2.97–2.98 Å; Cr has 6 I at 2.75–3.15 Å.

The relaxation of LuCrI5 on the coarser k-mesh, printed by the script:
step   energy/eV  volume/Å³  force/(eV/Å)  pressure/GPa  cycles
   1  -366.54115    516.116        0.1094         0.494      22
   2  -366.54553      526.5        0.1072         0.211      21
   3  -366.55409     523.77        0.0048        -0.009      17

VASP's OSZICAR for LuCrI5, on the final 4×4×3 k-mesh:
       N       E                     dE             d eps       ncg     rms          rms(c)
DAV:   1     0.214990399459E+04    0.21499E+04   -0.54428E+04 16072   0.335E+03
DAV:   2     0.330489605956E+03   -0.18194E+04   -0.16303E+04 15560   0.130E+03
DAV:   3    -0.294331660692E+03   -0.62482E+03   -0.58575E+03 17696   0.523E+02
DAV:   4    -0.388148047284E+03   -0.93816E+02   -0.91721E+02 17384   0.152E+02
DAV:   5    -0.395477017231E+03   -0.73290E+01   -0.71421E+01 18592   0.568E+01
DAV:   6    -0.396577389997E+03   -0.11004E+01   -0.10855E+01 17272   0.139E+01    0.308E+01
DAV:   7    -0.365014978720E+03    0.31562E+02   -0.69174E+01 17496   0.693E+01    0.214E+01
DAV:   8    -0.366024599331E+03   -0.10096E+01   -0.41644E+00 19064   0.290E+01    0.154E+01
DAV:   9    -0.366472621334E+03   -0.44802E+00   -0.22305E+00 17976   0.262E+01    0.745E+00
DAV:  10    -0.366480552368E+03   -0.79310E-02   -0.82788E-01 17736   0.599E+00    0.506E+00
DAV:  11    -0.366532371320E+03   -0.51819E-01   -0.24524E-01 18304   0.536E+00    0.124E+00
DAV:  12    -0.366552551583E+03   -0.20180E-01   -0.52301E-02 17656   0.174E+00    0.833E-01
DAV:  13    -0.366555119061E+03   -0.25675E-02   -0.80506E-03 18280   0.788E-01    0.476E-01
DAV:  14    -0.366554315722E+03    0.80334E-03   -0.47056E-03 17912   0.579E-01    0.261E-01
DAV:  15    -0.366554870945E+03   -0.55522E-03   -0.14968E-03 15752   0.296E-01    0.123E-01
DAV:  16    -0.366554827612E+03    0.43333E-04   -0.34040E-04 18256   0.246E-01    0.674E-02
DAV:  17    -0.366554787529E+03    0.40084E-04   -0.84625E-05 14184   0.681E-02    0.385E-02
DAV:  18    -0.366554755529E+03    0.32000E-04   -0.38882E-05 13280   0.793E-02    0.141E-02
DAV:  19    -0.366554749838E+03    0.56911E-05   -0.55317E-06  7712   0.388E-02    0.867E-03
DAV:  20    -0.366554747421E+03    0.24171E-05   -0.30006E-06  8256   0.254E-02
   1 F= -.36655475E+03 E0= -.36655475E+03  d E =-.569410E-27  mag=     8.0002

LuI2F, as DFT relaxed it:
Immm; a 4.226, b 4.266, c 14.474, α 90.0, β 90.0, γ 90.0
Lu 2b 0.500 0.000 0.000
I 4i 0.000 0.000 0.855
F 2c 0.500 0.500 0.000
Lu has 6 I/F at 2.13–2.98 Å.

The relaxation of LuI2F on the coarser k-mesh, printed by the script:
step  energy/eV  volume/Å³  force/(eV/Å)  pressure/GPa  cycles
   1  -98.65682    128.472        0.0706         0.708       9
   2  -98.65826    131.052        0.0714         0.371      14
   3  -98.66264    130.435        0.0035        -0.061      13
   4  -98.66263    130.443        0.0002        -0.025      14

VASP's OSZICAR for LuI2F, on the final 6×6×3 k-mesh:
       N       E                     dE             d eps       ncg     rms          rms(c)
DAV:   1    -0.986892637516E+02   -0.98689E+02   -0.90914E-01  3380   0.757E+00    0.176E+00
DAV:   2    -0.986712434303E+02    0.18020E-01   -0.90918E-02  4520   0.428E+00    0.121E+00
DAV:   3    -0.986719928440E+02   -0.74941E-03   -0.23780E-02  4404   0.140E+00    0.518E-01
DAV:   4    -0.986723168255E+02   -0.32398E-03   -0.53820E-03  4928   0.113E+00    0.170E-01
DAV:   5    -0.986722212742E+02    0.95551E-04   -0.99250E-04  4528   0.477E-01    0.622E-02
DAV:   6    -0.986722698777E+02   -0.48603E-04   -0.22580E-04  4640   0.186E-01    0.419E-02
DAV:   7    -0.986723203506E+02   -0.50473E-04   -0.59716E-05  4380   0.133E-01    0.119E-02
DAV:   8    -0.986723055670E+02    0.14784E-04   -0.86628E-06  3648   0.318E-02    0.554E-03
DAV:   9    -0.986723068837E+02   -0.13167E-05   -0.11739E-06  2228   0.112E-02    0.207E-03
DAV:  10    -0.986723059357E+02    0.94797E-06   -0.71966E-07  2136   0.593E-03
   1 F= -.98672306E+02 E0= -.98672306E+02  d E =-.100523E-14

CrI2, as DFT relaxed it:
C2/m; a 7.567, b 3.941, c 7.470, α 90.0, β 115.2, γ 90.0
Cr 2a 0.000 0.000 0.000
I 4i 0.766 0.500 0.757
Cr has 6 I at 2.75–3.23 Å.

The relaxation of CrI2 on the coarser k-mesh, printed by the script:
step  energy/eV  volume/Å³  force/(eV/Å)  pressure/GPa  cycles
   1  -66.88526     113.39        0.0446        -0.703      21
   2  -66.89744    111.131        0.0517        -0.627      14
   3  -66.92292    105.214        0.0429        -0.342      13
   4  -66.92589      97.97        0.0362         0.424      14
   5  -66.93118    101.716        0.0078        -0.033      12
   6  -66.93192    100.824        0.0048         0.063      13

VASP's OSZICAR for CrI2, on the final 7×6×4 k-mesh:
       N       E                     dE             d eps       ncg     rms          rms(c)
DAV:   1     0.138499569692E+03    0.13850E+03   -0.13834E+04 15504   0.108E+03
DAV:   2    -0.625198436400E+02   -0.20102E+03   -0.18860E+03 15404   0.394E+02
DAV:   3    -0.755528263020E+02   -0.13033E+02   -0.12820E+02 16176   0.973E+01
DAV:   4    -0.757844498259E+02   -0.23162E+00   -0.23092E+00 14836   0.117E+01
DAV:   5    -0.758004947914E+02   -0.16045E-01   -0.16038E-01 15080   0.266E+00
DAV:   6    -0.758010495071E+02   -0.55472E-03   -0.55454E-03 15488   0.632E-01    0.131E+01
DAV:   7    -0.664587909174E+02    0.93423E+01   -0.70090E+00 13856   0.640E+01    0.835E+00
DAV:   8    -0.667905204544E+02   -0.33173E+00   -0.36366E-01 15852   0.113E+01    0.614E+00
DAV:   9    -0.669123793569E+02   -0.12186E+00   -0.11380E-01 15868   0.533E+00    0.332E+00
DAV:  10    -0.669230940986E+02   -0.10715E-01   -0.84215E-02 14456   0.632E+00    0.131E+00
DAV:  11    -0.669352432943E+02   -0.12149E-01   -0.89337E-03 15312   0.170E+00    0.368E-01
DAV:  12    -0.669353029626E+02   -0.59668E-04   -0.11365E-03 16248   0.618E-01    0.234E-01
DAV:  13    -0.669349617049E+02    0.34126E-03   -0.14543E-03 14800   0.621E-01    0.691E-02
DAV:  14    -0.669349686583E+02   -0.69534E-05   -0.15445E-04 14948   0.193E-01    0.492E-02
DAV:  15    -0.669349977288E+02   -0.29071E-04   -0.28095E-05 14768   0.664E-02    0.257E-02
DAV:  16    -0.669350092307E+02   -0.11502E-04   -0.71676E-06 12900   0.284E-02    0.150E-02
DAV:  17    -0.669350122858E+02   -0.30551E-05   -0.23062E-06 12208   0.161E-02    0.579E-03
DAV:  18    -0.669350140079E+02   -0.17221E-05   -0.64111E-07  7944   0.189E-02    0.176E-03
DAV:  19    -0.669350142316E+02   -0.22368E-06   -0.23838E-07  6132   0.793E-03
   1 F= -.66935014E+02 E0= -.66935014E+02  d E =-.539071E-12  mag=     4.0000

The lowest states of the two searches for Lu2I3F3, in the potential:
group  atoms  Å³/atom  meV/atom
C2/m      16    30.10       0.0
Cmcm      16    29.57       0.5
Cm        32    30.26       3.0
P-1       32    31.21       4.2
P-1       16    31.71       6.1
P1        32    30.83       7.0
C2/m      16    32.07       7.3
P1        32    31.65       7.6
P-1       32    31.49       9.0
Cm         8    30.63      10.7
P1        32    31.56      10.8
P1        32    31.26      11.0

The lowest of them:
Cm; a 14.712, b 4.235, c 15.769, α 90.0, β 101.4, γ 90.0
Lu 2a 0.998 0.500 0.625
Lu 2a 0.524 0.000 0.863
Lu 2a 0.999 0.500 0.125
Lu 2a 0.973 0.500 0.387
I 2a 0.867 0.500 0.956
I 2a 0.673 0.000 0.759
I 2a 0.841 0.500 0.217
I 2a 0.823 0.500 0.491
I 2a 0.630 0.000 0.295
I 2a 0.656 0.000 0.033
F 2a 0.940 0.500 0.738
F 2a 0.521 0.500 0.859
F 2a 0.557 0.000 0.512
F 2a 0.998 0.000 0.625
F 2a 0.976 0.000 0.391
F 2a 0.999 0.000 0.125
Lu has 6 I/F at 2.11–3.00 Å.

The lowest states of the two searches for LuI2F, in the potential:
group    atoms  Å³/atom  meV/atom
Immm         4    32.12       0.0
Immm         4    32.11       0.0
P1          24    32.15       0.4
P42/mmc      8    32.22       1.0
Cmmm        12    32.94       4.5
Cmmm         4    34.64      13.4
Cmmm         4    34.60      13.4
Cmmm         4    34.95      15.5
Cmmm         4    34.93      15.5
Pmmm         4    37.01      23.3
Cm          16    33.05      39.2
P1          32    32.94      45.7

The lowest of them:
Immm; a 4.211, b 4.233, c 14.415, α 90.0, β 90.0, γ 90.0
Lu 2b 0.500 0.000 0.000
I 4i 0.000 0.000 0.855
F 2c 0.500 0.500 0.000
Lu has 6 I/F at 2.12–2.97 Å.

The lowest of them:
Cmcm; a 4.210, b 21.605, c 4.028, α 90.0, β 90.0, γ 90.0
Lu 4c 0.000 0.925 0.250
I 4c 0.000 0.822 0.750
F 4c 0.500 0.937 0.250
F 4c 0.000 0.969 0.750
Lu has 7 I/F at 2.12–3.00 Å.

The lowest states of the two searches for Lu2CrI6F3, in the potential:
group  atoms  Å³/atom  meV/atom
P-1       24    30.09       0.0
P-1       24    30.11       0.2
P-1       24    30.12       0.2
P-1       24    30.21       0.9
P-1       24    30.21       0.9
C2/m      12    30.02       2.9
C2/m      12    30.03       2.9
P-1       12    30.13       3.9
P-1       12    30.13       3.9
P21/m     24    30.14       4.0
P-1       24    30.05       4.2
P-1       24    30.08       4.2

The lowest of them:
P-1; a 7.719, b 9.154, c 11.582, α 108.1, β 90.0, γ 110.7
Lu 2i 0.001 0.504 0.741
Lu 2i 0.999 0.835 0.090
Cr 2i 0.000 0.839 0.581
I 2i 0.721 0.595 0.635
I 2i 0.297 0.436 0.853
I 2i 0.740 0.914 0.479
I 2i 0.280 0.778 0.678
I 2i 0.706 0.904 0.976
I 2i 0.294 0.759 0.196
F 2i 0.000 0.668 0.916
F 2i 0.001 0.995 0.739
F 2i 0.001 0.323 0.575
Lu has 6 I/F at 2.10–2.97 Å; Cr has 6 I/F at 1.94–2.73 Å.

The lowest states of the two searches for Lu2Cr2I9F3, in the potential:
group  atoms  Å³/atom  meV/atom
P1        32    34.15       0.0
P1        32    34.18       0.5
P1        32    34.30       0.9
P1        32    34.34       1.3
P1        32    33.96       3.2
P1        32    34.05       4.3
P1        16    33.16      13.0
P1        16    33.91      16.3
P1        16    33.86      16.7
P1        32    32.82      21.0
P1        16    32.97      21.8
P1        16    33.15      23.3

The lowest of them:
P1; a 6.697, b 11.665, c 14.597, α 106.6, β 90.3, γ 90.2
Lu 0.501 0.092 0.001
Lu 0.000 0.934 0.000
Lu 0.997 0.550 0.000
Lu 0.496 0.390 0.001
Cr 0.187 0.915 0.497
Cr 0.189 0.583 0.500
Cr 0.688 0.415 0.499
Cr 0.688 0.081 0.497
I 0.835 0.051 0.859
I 0.826 0.703 0.883
I 0.018 0.116 0.609
I 0.016 0.461 0.611
I 0.537 0.286 0.610
I 0.360 0.032 0.383
I 0.360 0.383 0.386
I 0.836 0.208 0.384
I 0.173 0.786 0.117
I 0.167 0.150 0.144
I 0.316 0.489 0.852
I 0.517 0.615 0.613
I 0.516 0.962 0.610
I 0.037 0.790 0.613
I 0.861 0.534 0.387
I 0.859 0.881 0.384
I 0.338 0.708 0.386
I 0.677 0.599 0.148
F 0.785 0.412 0.945
F 0.207 0.452 0.057
F 0.286 0.954 0.943
F 0.393 0.214 0.928
F 0.604 0.268 0.075
F 0.714 0.995 0.059
Lu has 6 I/F at 2.12–3.03 Å; Cr has 6 I at 2.69–2.71 Å.

The lowest states of the two searches for LuCrI6, in the potential:
group  atoms  Å³/atom  meV/atom
P-1       32    36.87       0.0
P-1       32    36.95       1.2
P-1       32    36.99       1.4
P1        24    36.93       2.1
P-1       32    37.13       2.2
P1        24    36.93       2.4
P2/c      32    37.13       2.5
P-1       32    37.20       2.8
P1        24    37.00       2.8
C2        32    36.75       3.1
P-1       32    37.03       3.2
P-1       16    36.84       3.3

The lowest of them:
P1; a 7.057, b 7.895, c 23.825, α 86.9, β 81.7, γ 63.9
Lu 0.005 0.583 0.414
Lu 0.505 0.674 0.324
Lu 0.498 0.330 0.676
Lu 0.999 0.420 0.586
Cr 0.505 0.839 0.158
Cr 0.003 0.921 0.080
Cr 0.999 0.086 0.920
Cr 0.497 0.167 0.842
I 0.967 0.435 0.306
I 0.474 0.538 0.215
I 0.938 0.635 0.134
I 0.570 0.121 0.101
I 0.024 0.218 0.020
I 0.544 0.823 0.431
I 0.435 0.710 0.063
I 0.958 0.273 0.479
I 0.466 0.353 0.386
I 0.043 0.902 0.350
I 0.541 0.983 0.256
I 0.073 0.053 0.174
I 0.928 0.953 0.826
I 0.461 0.021 0.744
I 0.960 0.102 0.650
I 0.538 0.650 0.614
I 0.046 0.730 0.520
I 0.567 0.297 0.937
I 0.460 0.179 0.569
I 0.977 0.789 0.979
I 0.431 0.885 0.899
I 0.064 0.371 0.865
I 0.528 0.468 0.785
I 0.036 0.569 0.693
Lu has 6 I at 2.94–2.97 Å; Cr has 6 I at 2.72–2.75 Å.

The lowest states of the two searches for LuCrI3F3, in the potential:
group  atoms  Å³/atom  meV/atom
P21/m     16    25.47       0.0
Pmn21     16    26.94       9.7
Imm2      16    24.73      23.0
P1        48    24.82      23.9
Cc        16    25.61      25.3
P1        16    24.91      25.4
Pm        16    25.00      25.4
Pm        16    24.88      25.5
Pm        32    25.74      26.2
P1        32    25.19      29.8
Amm2       8    25.27      30.6
P1        32    26.00      31.3

The lowest of them:
P-1; a 3.856, b 8.016, c 13.242, α 95.3, β 90.0, γ 90.0
Lu 2i 0.749 0.215 0.773
Cr 2i 0.251 0.281 0.200
I 2i 0.250 0.742 0.945
I 2i 0.751 0.302 0.344
I 2i 0.249 0.188 0.599
F 2i 0.750 0.959 0.799
F 2i 0.249 0.226 0.844
F 2i 0.251 0.521 0.201
Lu has 6 I/F at 2.11–3.00 Å; Cr has 6 I/F at 1.93–2.72 Å.

The lowest states of the two searches for CrI2F, in the potential:
group    atoms  Å³/atom  meV/atom
Immm         4    25.66       0.0
Immm         4    25.67       0.0
P42/mmc      8    25.78       2.2
Cmmm         4    27.27      13.7
Cmmm         4    27.72      18.1
Cmmm         4    27.73      18.1
P-1         16    27.02      20.2
P-1         16    27.59      24.0
P-1         16    27.56      24.5
P-1         32    27.87      25.8
Pmmm         4    29.05      26.2
P-1         16    28.20      26.9

The lowest of them:
Immm; a 3.850, b 3.894, c 13.691, α 90.0, β 90.0, γ 90.0
Cr 2b 0.500 0.000 0.000
I 4i 0.500 0.500 0.639
F 2c 0.500 0.500 0.000
Cr has 6 I/F at 1.95–2.71 Å.

The lowest states of the two searches for LuCrI5, in the potential:
group  atoms  Å³/atom  meV/atom
P-1       14    36.87       0.0
C2/m      28    36.97       0.3
P-1       28    36.94       1.0
P1        28    36.99       1.2
P1        28    36.98       1.2
P-1       28    37.01       1.3
P21       28    37.01       1.3
P1        28    37.01       1.3
P-1       28    37.04       1.4
C2        28    37.02       1.4
P21/c     28    37.24       4.8
P-1       28    36.94       7.1

The lowest of them:
P-1; a 7.369, b 7.922, c 10.655, α 109.7, β 91.6, γ 115.8
Lu 2i 0.101 0.706 0.702
Cr 2i 0.302 0.101 0.104
I 2i 0.529 0.898 0.662
I 2i 0.678 0.528 0.752
I 2i 0.153 0.116 0.864
I 2i 0.262 0.714 0.963
I 2i 0.048 0.291 0.557
Lu has 6 I at 2.95–2.97 Å; Cr has 6 I at 2.75–3.13 Å.
